# Excerpts of the magnetic runs: NaFeCuO2 (part 1 of 5)

The nominal charges in NaFeCuO2 are Na +1, Fe +2, Cu +1 and O -2.

Starting structure, polymorph S59 (state S4), as r²SCAN+rVV10 relaxed it
atoms  volume (Å³ an atom)
60     11.729

Our DFT code, linear response in r²SCAN+U, polymorph S59, in a first state, with U in = Fe 4.0 eV, cell repeated 1×1×1
Crystal: 60 atoms, lattice volume = 703.711 Å³
Fe (atom 36 and its equivalents): n₀ = 5.8177, χ₀ = -0.6015 eV⁻¹, χ = -0.1428 eV⁻¹, U = 5.343 eV
Fe (atom 37 and its equivalents): n₀ = 5.7508, χ₀ = -0.2051 eV⁻¹, χ = -0.1104 eV⁻¹, U = 4.179 eV
Fe (atom 38 and its equivalents): n₀ = 5.7423, χ₀ = -0.2265 eV⁻¹, χ = -0.1139 eV⁻¹, U = 4.366 eV
Fe (atom 39 and its equivalents): n₀ = 5.7537, χ₀ = -0.2442 eV⁻¹, χ = -0.1144 eV⁻¹, U = 4.643 eV
Fe (atom 40 and its equivalents): n₀ = 5.7379, χ₀ = -0.1855 eV⁻¹, χ = -0.1078 eV⁻¹, U = 3.882 eV
Fe (atom 41 and its equivalents): n₀ = 5.7561, χ₀ = -0.2113 eV⁻¹, χ = -0.1143 eV⁻¹, U = 4.019 eV
Fe (atom 42 and its equivalents): n₀ = 5.7398, χ₀ = -0.1915 eV⁻¹, χ = -0.1088 eV⁻¹, U = 3.971 eV
Fe (atom 43 and its equivalents): n₀ = 5.8571, χ₀ = -0.2293 eV⁻¹, χ = -0.1093 eV⁻¹, U = 4.779 eV
(the other sites' lines are left out, though they count in each element's mean)

Our DFT code, linear response in r²SCAN+U, polymorph S59, in the lowest state of the search below, with U in = Fe 4.36 eV, cell repeated 1×1×1
Crystal: 60 atoms, lattice volume = 703.711 Å³
Fe (atom 36 and its equivalents): n₀ = 5.8102, χ₀ = -1.0825 eV⁻¹, χ = -0.1426 eV⁻¹, U = 6.090 eV
Fe (atom 37 and its equivalents): n₀ = 5.7393, χ₀ = -0.1935 eV⁻¹, χ = -0.1076 eV⁻¹, U = 4.126 eV
Fe (atom 38 and its equivalents): n₀ = 5.7302, χ₀ = -0.1980 eV⁻¹, χ = -0.1094 eV⁻¹, U = 4.087 eV
Fe (atom 39 and its equivalents): n₀ = 5.7415, χ₀ = -0.2203 eV⁻¹, χ = -0.1123 eV⁻¹, U = 4.359 eV
Fe (atom 40 and its equivalents): n₀ = 5.7265, χ₀ = -0.1778 eV⁻¹, χ = -0.1054 eV⁻¹, U = 3.865 eV
Fe (atom 41 and its equivalents): n₀ = 5.7434, χ₀ = -0.2179 eV⁻¹, χ = -0.1119 eV⁻¹, U = 4.342 eV
Fe (atom 42 and its equivalents): n₀ = 5.7283, χ₀ = -0.1808 eV⁻¹, χ = -0.1059 eV⁻¹, U = 3.908 eV
Fe (atom 43 and its equivalents): n₀ = 5.8498, χ₀ = -0.2080 eV⁻¹, χ = -0.1068 eV⁻¹, U = 4.552 eV
(the other sites' lines are left out, though they count in each element's mean)



Occupation-matrix control in r²SCAN+U, polymorph S59, Fe with 6 electrons: 9 of 9 starts converged (the shell has 5 high-spin fillings), and the lowest 9 are listed
start                         above lowest (eV an ion)  gap (eV)  moments (μB)
↑ z2 xz yz x2-y2 xy, ↓ z2     0.0000                    0.00      O |m| 0.23 to 0.30 Fe |m| 3.91 to 4.05
↑ z2 xz yz x2-y2 xy, ↓ x2-y2  0.0031                    0.00      O |m| 0.22 to 0.30 Fe |m| 3.82 to 4.05
↑ z2 xz yz x2-y2 xy, ↓ yz     0.4559                    0.00      O |m| 0.01 to 0.31 Fe |m| 3.01 to 4.06
↑ z2 xz yz x2-y2 xy, ↓ xz     0.6854                    0.00      O |m| 0.01 to 0.29 Fe |m| 2.98 to 4.04
↑ z2 xz yz x2-y2 xy, ↓ xy     0.6925                    0.00      O |m| 0.00 to 0.29 Fe |m| 3.04 to 4.05
↑ z2 xz yz xy, ↓ xz xy        1.3424                    0.00      O |m| 0.07 to 0.14 Fe |m| 1.04 to 1.53
↑ z2 xz yz xy, ↓ yz xy        1.3425                    0.00      O |m| 0.07 to 0.14 Fe |m| 1.04 to 1.53
↑ z2 yz xy, ↓ z2 yz xy        1.3473                    0.00      O |m| 0.02 to 0.15 Fe |m| 0.01 to 1.33
↑ xz yz xy, ↓ xz yz xy        1.3482                    0.00      O |m| 0.02 to 0.14 Fe |m| 1.03 to 1.53

Our DFT code, U-ramping in r²SCAN+U, polymorph S59 (some columns)
ramp step   1: up U = 0.0000 eV  F+E_penalty+E_count = -164925.29357703 eV  (n_scf = 52, accepted)
ramp step   2: up U = 0.2500 eV  F+E_penalty+E_count = -164924.18419162 eV  (n_scf = 30, accepted)
ramp step   3: up U = 0.5000 eV  F+E_penalty+E_count = -164923.08606284 eV  (n_scf = 31, accepted)
ramp step   4: up U = 1.0000 eV  F+E_penalty+E_count = -164920.92305416 eV  (n_scf = 38, accepted)
ramp step   5: up U = 1.5000 eV  F+E_penalty+E_count = -164918.80401957 eV  (n_scf = 31, accepted)
ramp step   6: up U = 2.2500 eV  F+E_penalty+E_count = -164915.70813798 eV  (n_scf = 37, accepted)
ramp step   7: up U = 3.0000 eV  F+E_penalty+E_count = -164912.71092860 eV  (n_scf = 31, accepted)
ramp step   8: up U = 3.7500 eV  F+E_penalty+E_count = -164909.81111829 eV  (n_scf = 41, accepted)
ramp step   9: up U = 4.3600 eV  F+E_penalty+E_count = -164907.51962450 eV  (n_scf = 26, accepted)

The routes to the ground state at that U, polymorph S59. Each is named for its start, which the run is free to leave. The fillings tried have the nominal charge's count of electrons, or one within an electron of it. Where none of them beat the state that the search began with, an element's lowest filling is that state's
route                          E (eV)         gap (eV)  moments (μB)
lowest of all                  -164907.51404  0.0       O |m| 0.23 to 0.30 Fe |m| 3.91 to 4.05
each element's lowest filling  -164907.51403  0.0       O |m| 0.23 to 0.30 Fe |m| 3.91 to 4.05
Our code's search              -164907.51404  0.0       O |m| 0.23 to 0.30 Fe |m| 3.91 to 4.05
U-ramping                      -164907.51404  0.0       O |m| 0.23 to 0.30 Fe |m| 3.91 to 4.05

The state that goes on, after relaxation of the cell and atoms in r²SCAN+U+D4, polymorph S59
state      atoms  volume (Å³ an atom)  space group  E (eV)         gap (eV)  moments (μB)
filling 1  60     11.925               Cm           -164912.47279  0.0       O |m| 0.24 to 0.30 Fe |m| 3.96 to 4.06

The primitive cell to which the supercells and wavevectors below refer, and its spins, polymorph S59
a =  -0.0002  -3.0076   0.0000  (Å; length 3.008)
b = -15.0678  -1.5049  -0.0416  (Å; length 15.143)
c =   1.0625   0.0002 -15.7856  (Å; length 15.821)
element  fractional position   moment (μB)
Fe       0.9549 0.0888 0.3523  +3.97
Fe       0.6251 0.7487 0.6120  +4.03
Fe       0.4550 0.0884 0.1857  +4.07
Fe       0.6343 0.7302 0.9418  +4.05
Fe       0.9530 0.0924 0.0204  +4.05
Fe       0.1290 0.7409 0.7766  +4.03
Fe       0.4528 0.0928 0.8563  +4.05
Fe       0.1356 0.7278 0.1082  +3.96
Fe       0.9504 0.0978 0.6893  +4.04
Fe       0.1261 0.7468 0.4460  +4.03
Fe       0.4516 0.0955 0.5210  +4.05
Fe       0.6314 0.7360 0.2774  +4.05

Collinear spin orders in r²SCAN+U, polymorph S59: the lowest 14 of 33, each against parallel spins in its own supercell (rows of the matrix on the primitive cell)
supercell    spins                     above parallel (meV a primitive cell)  gap (eV)
100/010/001  udududududud              14.022                                 0.00
100/010/001  uuuduuuduuuu              15.199                                 0.00
100/020/001  ddddddddududdddddddddddd  19.241                                 0.00
100/011/002  duddduuududuuuuuuuddudud  23.138                                 0.00
100/010/001  uduuuduuuduu              25.833                                 0.00
100/010/001  udududdddudu              32.064                                 0.00
100/010/001  uuuuuududdud              38.487                                 0.00
100/010/001  uddududuudud              41.688                                 0.00
100/010/001  uduuuddudddu              42.659                                 0.00
100/010/001  uuddduddduuu              46.556                                 0.00
100/011/002  uuuuuuddduddddddduududud  47.157                                 0.00
100/010/001  uuuduudddudd              52.201                                 0.00
100/010/001  uuududduduuu              54.107                                 0.00
100/010/001  uududdduuuuu              57.407                                 0.00

The order that is called the lowest from here on, polymorph S59
uuuuuuuuuuuu in 100/010/001

Heisenberg fit, E = −Σ J s·s′ over pairs of unit spins within 10.25 Å, polymorph S59: 33 orders, rms energy 135.578 meV, rms miss of an order that is left out 11.262 meV
pair   distance (Å)  pairs a cell  J (meV)         error (meV)
Fe–Fe  3.00–3.07     36            7.872           0.192
Fe–Fe  5.21–5.33     36            -2.909          0.222
Fe–Fe  5.45–5.64     12            0.560           0.274
Fe–Fe  5.70–5.75     6             0.348           0.392
Fe–Fe  6.02–6.12     36            0.330           0.141
Fe–Fe  6.23–6.39     11            -0.247          0.228
Fe–Fe  6.43–6.49     7             -0.465          0.272
Fe–Fe  6.94–7.13     32            -0.026          0.131
Fe–Fe  7.16–7.19     4             not determined
Fe–Fe  7.95–8.14     76            not determined
Fe–Fe  8.16–8.33     26            not determined
Fe–Fe  8.36–8.42     6             not determined
Fe–Fe  8.68–8.83     16            not determined
Fe–Fe  8.91–9.10     26            not determined
Fe–Fe  9.11–9.31     33            not determined
Fe–Fe  9.31–9.44     15            not determined
Fe–Fe  9.70–9.90     11            not determined
Fe–Fe  9.93–10.12    11            not determined
Fe–Fe  10.13–10.24   13            not determined

Our DFT code, HSE06, polymorph S59, the lowest order, run in supercell 100/010/001
Crystal: 60 atoms, lattice volume = 715.492 Å³
Magnetization: 59.2000 μB (365.6000 up, 306.4000 down)
Absolute magnetization: 60.0027 μB (∫|ρ↑−ρ↓|, with the PAW one-centre terms)
E sigma→0 (E₀):  -164703.406135 eV

Our DFT code, HSE06, polymorph S59, a rival (udududududud in 100/010/001), run in supercell 100/010/001
Crystal: 60 atoms, lattice volume = 715.492 Å³
Magnetization: 0.4000 μB (336.2000 up, 335.8000 down)
Absolute magnetization: 59.9856 μB (∫|ρ↑−ρ↓|, with the PAW one-centre terms)
E sigma→0 (E₀):  -164703.383779 eV




The lowest order after its own relaxation in r²SCAN+U+D4, polymorph S59
state         atoms  volume (Å³ an atom)  space group  E (eV)         gap (eV)  moments (μB)
lowest order  60     11.925               Cm           -164912.47279  0.0       O |m| 0.24 to 0.30 Fe |m| 3.96 to 4.06



Our DFT code, the lowest of the runs with spin–orbit coupling, polymorph S59. Fully relativistic potentials give this energy a zero of its own.
Magnetization: |M| = 59.1693 μB,  M = (-19.1641, +52.6485, +19.0233) μB
E sigma→0 (E₀):  -164871.016138 eV
--- Hubbard shell moments (per corrected site; Tr N in electrons; μ in μ_B) ---
  shell 0 (Fe): Tr N=5.8183  μ_S=(-1.3442, +3.6928, +1.3342)  μ_L=(-0.0082, +0.0306, +0.0093)  μ=(-1.3524, +3.7233, +1.3435)
  shell 1 (Fe): Tr N=5.7318  μ_S=(-1.3692, +3.7614, +1.3591)  μ_L=(-0.0050, +0.0116, +0.0040)  μ=(-1.3742, +3.7730, +1.3631)
  shell 2 (Fe): Tr N=5.7238  μ_S=(-1.3730, +3.7717, +1.3628)  μ_L=(-0.0042, +0.0113, +0.0040)  μ=(-1.3771, +3.7830, +1.3668)
  shell 3 (Fe): Tr N=5.7293  μ_S=(-1.3705, +3.7651, +1.3604)  μ_L=(-0.0050, +0.0120, +0.0049)  μ=(-1.3755, +3.7771, +1.3653)
  shell 4 (Fe): Tr N=5.7192  μ_S=(-1.3742, +3.7752, +1.3640)  μ_L=(-0.0041, +0.0113, +0.0040)  μ=(-1.3784, +3.7864, +1.3680)
  (the other shells' lines are left out)

On the structure relaxed in HSE06+D4, polymorph S59 (60 atoms, Cm, 10.891 Å³ an atom). The gaps are between the points of a coarse k-mesh, and so are upper limits
method and order        E (eV)        gap (eV)  net moment (μB)  moments (μB)
HSE06+D4, lowest order  -164709.8078  0.0       59.0             O |m| 0.27 to 0.33 Fe |m| 3.93 to 4.00
runs in which some moments turned over or changed size, to under a third, and which so ended in another state than they started in: that relaxation

The lowest order's own cell after that relaxation, and its moments over 0.3 μB, polymorph S59. Some moments turned over or were lost in that relaxation, so this is no longer the lowest order
a =   0.0004  -2.9051   0.0001  (Å; length 2.905)
b = -14.8722  -1.4506  -0.0386  (Å; length 14.943)
c =   1.0500   0.0003 -15.1212  (Å; length 15.158)
element  fractional position   moment (μB)
Fe       0.9559 0.0878 0.3524  +0.93
Fe       0.6243 0.7498 0.6098  +0.91
Fe       0.4554 0.0887 0.1856  +0.93
Fe       0.6318 0.7349 0.9400  +4.00
Fe       0.9544 0.0905 0.0208  +0.92
Fe       0.1274 0.7436 0.7735  +0.93
Fe       0.4544 0.0906 0.8560  +0.92
Fe       0.1334 0.7317 0.1105  +0.94
Fe       0.9530 0.0934 0.6891  +0.92
Fe       0.1252 0.7479 0.4446  +0.92
Fe       0.4534 0.0926 0.5216  +0.93
Fe       0.6298 0.7389 0.2779  +0.92

Starting structure, polymorph S61, as r²SCAN+rVV10 relaxed it
atoms  volume (Å³ an atom)
60     11.184

Our DFT code, linear response in r²SCAN+U, polymorph S61, in a first state, with U in = Fe 4.0 eV, cell repeated 1×1×1
Crystal: 60 atoms, lattice volume = 671.036 Å³
Fe (atom 36 and its equivalents): n₀ = 5.8437, χ₀ = -0.5061 eV⁻¹, χ = -0.1213 eV⁻¹, U = 6.266 eV
Fe (atom 37 and its equivalents): n₀ = 5.7683, χ₀ = -0.2271 eV⁻¹, χ = -0.1150 eV⁻¹, U = 4.283 eV
Fe (atom 38 and its equivalents): n₀ = 5.7534, χ₀ = -0.2088 eV⁻¹, χ = -0.1127 eV⁻¹, U = 4.081 eV
Fe (atom 39 and its equivalents): n₀ = 5.7435, χ₀ = -0.2007 eV⁻¹, χ = -0.1107 eV⁻¹, U = 4.052 eV
Fe (atom 40 and its equivalents): n₀ = 5.7470, χ₀ = -0.2268 eV⁻¹, χ = -0.1104 eV⁻¹, U = 4.649 eV
Fe (atom 41 and its equivalents): n₀ = 5.7604, χ₀ = -0.2144 eV⁻¹, χ = -0.1129 eV⁻¹, U = 4.191 eV
Fe (atom 42 and its equivalents): n₀ = 5.7735, χ₀ = -0.3985 eV⁻¹, χ = -0.1171 eV⁻¹, U = 6.026 eV
Fe (atom 43 and its equivalents): n₀ = 5.7558, χ₀ = -0.2183 eV⁻¹, χ = -0.1155 eV⁻¹, U = 4.081 eV
(the other sites' lines are left out, though they count in each element's mean)

Our DFT code, linear response in r²SCAN+U, polymorph S61, in the lowest state of the search below, with U in = Fe 4.93 eV, cell repeated 1×1×1
Crystal: 60 atoms, lattice volume = 671.036 Å³
Fe (atom 36 and its equivalents): n₀ = 5.7212, χ₀ = -0.4078 eV⁻¹, χ = -0.1268 eV⁻¹, U = 5.423 eV
Fe (atom 37 and its equivalents): n₀ = 5.7362, χ₀ = -0.2064 eV⁻¹, χ = -0.1090 eV⁻¹, U = 4.316 eV
Fe (atom 38 and its equivalents): n₀ = 5.7270, χ₀ = -0.2047 eV⁻¹, χ = -0.1087 eV⁻¹, U = 4.303 eV
Fe (atom 39 and its equivalents): n₀ = 5.7111, χ₀ = -0.1802 eV⁻¹, χ = -0.1049 eV⁻¹, U = 3.986 eV
Fe (atom 40 and its equivalents): n₀ = 5.7170, χ₀ = -0.1809 eV⁻¹, χ = -0.1052 eV⁻¹, U = 3.974 eV
Fe (atom 41 and its equivalents): n₀ = 5.7290, χ₀ = -0.1941 eV⁻¹, χ = -0.1071 eV⁻¹, U = 4.185 eV
Fe (atom 42 and its equivalents): n₀ = 5.7435, χ₀ = -0.2103 eV⁻¹, χ = -0.1098 eV⁻¹, U = 4.353 eV
Fe (atom 43 and its equivalents): n₀ = 5.7132, χ₀ = -0.1801 eV⁻¹, χ = -0.1058 eV⁻¹, U = 3.901 eV
(the other sites' lines are left out, though they count in each element's mean)



Occupation-matrix control in r²SCAN+U, polymorph S61, Fe with 6 electrons: 9 of 9 starts converged (the shell has 5 high-spin fillings), and the lowest 9 are listed
start                         above lowest (eV an ion)  gap (eV)  moments (μB)
↑ z2 xz yz x2-y2 xy, ↓ z2     0.0000                    0.00      O |m| 0.01 to 0.29 Fe |m| 3.31 to 4.06
↑ z2 xz yz x2-y2 xy, ↓ x2-y2  0.0001                    0.00      O |m| 0.01 to 0.29 Fe |m| 3.31 to 4.07
↑ z2 xz yz x2-y2 xy, ↓ xz     0.7150                    0.00      O |m| 0.00 to 0.23 Fe |m| 3.06 to 3.35
↑ z2 xz yz x2-y2 xy, ↓ yz     0.7150                    0.00      O |m| 0.00 to 0.23 Fe |m| 3.06 to 3.35
↑ z2 xz yz x2-y2 xy, ↓ xy     0.7483                    0.00      O |m| 0.00 to 0.19 Fe |m| 3.07 to 3.28
↑ xz yz x2-y2 xy, ↓ yz xy     1.2304                    0.00      O |m| 0.00 to 0.14 Fe |m| 1.04 to 3.19
↑ xz yz x2-y2 xy, ↓ xz xy     1.2306                    0.00      O |m| 0.00 to 0.14 Fe |m| 1.04 to 3.19
↑ xz x2-y2 xy, ↓ xz x2-y2 xy  1.3480                    0.00      O |m| 0.00 to 0.15 Fe |m| 0.02 to 1.44
↑ xz yz xy, ↓ xz yz xy        1.4010                    0.00      O |m| 0.00 to 0.14 Fe |m| 0.02 to 1.18

The routes to the ground state at that U, polymorph S61. Each is named for its start, which the run is free to leave. The fillings tried have the nominal charge's count of electrons, or one within an electron of it. Where none of them beat the state that the search began with, an element's lowest filling is that state's
route                          E (eV)         gap (eV)  moments (μB)
lowest of all                  -164904.80931  0.0       O |m| 0.00 to 0.29 Fe |m| 3.27 to 4.07
each element's lowest filling  -164904.77072  0.0       O |m| 0.01 to 0.29 Fe |m| 3.32 to 4.07
Our code's search              -164904.80931  0.0       O |m| 0.00 to 0.29 Fe |m| 3.27 to 4.07
U-ramping                      not converged            none

Unlike fillings after relaxation of the cell and atoms in r²SCAN+U+D4, polymorph S61. The spin orders are calculated on filling 1
state      atoms  volume (Å³ an atom)  space group  E (eV)         gap (eV)  moments (μB)
filling 1  60     11.475               P1           -164910.47822  0.0       O |m| 0.02 to 0.29 Fe |m| 3.27 to 4.08
filling 2  60     10.822               P1           -164897.08599  0.0       Fe |m| 0.95 to 3.28

The same in HSE06+D4, polymorph S61
state      E (eV)         gap (eV)  moments (μB)
filling 1  -164713.59568  0.0       O |m| 0.02 to 0.33 Fe |m| 3.34 to 4.06
filling 2  -164702.22575  0.0       O |m| 0.00 to 0.15 Fe |m| 0.93 to 3.30

The primitive cell to which the supercells and wavevectors below refer, and its spins, polymorph S61
a =  -0.0030  -3.0246  -0.0041  (Å; length 3.025)
b = -14.7478  -0.0147   0.0042  (Å; length 14.748)
c =   2.9306  -0.0181 -15.4357  (Å; length 15.711)
element  fractional position   moment (μB)
Fe       0.4986 0.1137 0.3790  +4.08
Fe       0.5037 0.7508 0.0922  +3.98
Fe       0.9998 0.1060 0.2110  +4.06
Fe       0.4972 0.7321 0.4224  +4.07
Fe       0.5008 0.0981 0.0400  +4.08
Fe       0.0006 0.7481 0.2589  +4.04
Fe       0.0006 0.0945 0.8734  +4.04
Fe       0.9963 0.7270 0.5867  +4.05
Fe       0.4991 0.0991 0.7080  +4.07
Fe       0.0057 0.7395 0.9259  +3.27
Fe       0.9974 0.1109 0.5449  +4.06
Fe       0.4995 0.7230 0.7534  +3.40

Collinear spin orders in r²SCAN+U, polymorph S61: the lowest 14 of 38, each against parallel spins in its own supercell (rows of the matrix on the primitive cell)
supercell    spins                     above parallel (meV a primitive cell)  gap (eV)
100/010/001  uduuuuuuuduu              -40.458                                0.00
100/010/001  uuuduuuduuud              -24.770                                0.00
100/010/001  udududududud              -22.360                                0.00
100/010/001  uuuuuuuduuud              -13.565                                0.00
100/010/001  uduuuududddu              -7.185                                 0.00
100/010/001  udududdddudd              -5.763                                 0.00
100/010/001  udduddduuduu              -4.251                                 0.00
100/010/001  uuuududdduud              -2.987                                 0.00
100/010/001  uuuududududu              0.889                                  0.00
100/010/001  uuuddudduduu              5.658                                  0.00
100/020/001  ddddddddududdddddddddddd  9.569                                  0.00
100/010/001  udududdddddd              20.107                                 0.00
100/010/001  uddududuudud              28.758                                 0.00
100/010/001  uudddddduuuu              31.739                                 0.00








The lowest order after its own relaxation in r²SCAN+U+D4, polymorph S61
state         atoms  volume (Å³ an atom)  space group  E (eV)         gap (eV)  moments (μB)
lowest order  60     11.535               P1           -164910.47704  0.0       O |m| 0.02 to 0.30 Fe |m| 3.26 to 4.09



Our DFT code, the lowest of the runs with spin–orbit coupling, polymorph S61. Fully relativistic potentials give this energy a zero of its own.
Magnetization: |M| = 39.4812 μB,  M = (-0.0067, +0.0005, +39.4812) μB
E sigma→0 (E₀):  -164868.948316 eV
--- Hubbard shell moments (per corrected site; Tr N in electrons; μ in μ_B) ---
  shell 0 (Fe): Tr N=5.6966  μ_S=(+0.0000, -0.0000, +4.2653)  μ_L=(+0.0002, -0.0000, +0.0124)  μ=(+0.0002, -0.0000, +4.2777)
  shell 1 (Fe): Tr N=5.7102  μ_S=(-0.0000, +0.0000, -4.2414)  μ_L=(-0.0012, +0.0000, -0.0118)  μ=(-0.0012, +0.0000, -4.2532)
  shell 2 (Fe): Tr N=5.7113  μ_S=(+0.0000, +0.0000, +4.2511)  μ_L=(+0.0006, -0.0001, +0.0129)  μ=(+0.0006, -0.0001, +4.2640)
  shell 3 (Fe): Tr N=5.7017  μ_S=(+0.0000, -0.0000, +4.2578)  μ_L=(+0.0006, +0.0000, +0.0127)  μ=(+0.0006, +0.0000, +4.2705)
  shell 4 (Fe): Tr N=5.7020  μ_S=(+0.0000, -0.0000, +4.2600)  μ_L=(+0.0001, -0.0001, +0.0121)  μ=(+0.0001, -0.0001, +4.2721)
  (the other shells' lines are left out)

On the structure relaxed in HSE06+D4, polymorph S61 (60 atoms, P1, 11.445 Å³ an atom). The gaps are between the points of a coarse k-mesh, and so are upper limits
method and order          E (eV)         gap (eV)  net moment (μB)  moments (μB)
HSE06+D4, lowest order    -164713.85451  0.0       40.0             O |m| 0.01 to 0.33 Fe |m| 3.19 to 4.05
HSE06+D4, parallel spins  -164707.05659  0.0       42.0             O |m| 0.00 to 0.32 Fe |m| 0.99 to 4.05
runs in which some moments turned over or changed size, to under a third, and which so ended in another state than they started in: the second row
runs in which an ion fell to a lower spin than it had in that relaxation, so that their energies don't compare spin orders: the second row


Starting structure, polymorph S7, from a relaxation in r²SCAN+rVV10 that didn't meet its tolerances
atoms  volume (Å³ an atom)
60     11.792

Our DFT code, linear response in r²SCAN+U, polymorph S7, in a first state, with U in = Fe 4.0 eV, cell repeated 1×1×1
Crystal: 60 atoms, lattice volume = 707.548 Å³
Fe (atom 36 and its equivalents): n₀ = 5.7373, χ₀ = -0.2635 eV⁻¹, χ = -0.1110 eV⁻¹, U = 5.214 eV
Fe (atom 37 and its equivalents): n₀ = 5.7569, χ₀ = -0.2216 eV⁻¹, χ = -0.1129 eV⁻¹, U = 4.343 eV
Fe (atom 38 and its equivalents): n₀ = 5.7415, χ₀ = -0.1770 eV⁻¹, χ = -0.1056 eV⁻¹, U = 3.819 eV
Fe (atom 39 and its equivalents): n₀ = 5.7402, χ₀ = -0.1814 eV⁻¹, χ = -0.1062 eV⁻¹, U = 3.901 eV
Fe (atom 40 and its equivalents): n₀ = 5.7403, χ₀ = -0.1881 eV⁻¹, χ = -0.1070 eV⁻¹, U = 4.025 eV
Fe (atom 41 and its equivalents): n₀ = 5.7383, χ₀ = -0.2716 eV⁻¹, χ = -0.1104 eV⁻¹, U = 5.379 eV
Fe (atom 42 and its equivalents): n₀ = 5.7482, χ₀ = -0.2017 eV⁻¹, χ = -0.1096 eV⁻¹, U = 4.168 eV
Fe (atom 43 and its equivalents): n₀ = 5.7390, χ₀ = -0.1898 eV⁻¹, χ = -0.1074 eV⁻¹, U = 4.042 eV
(the other sites' lines are left out, though they count in each element's mean)

Our DFT code, linear response in r²SCAN+U, polymorph S7, in the lowest state of the search below, with U in = Fe 4.32 eV, cell repeated 1×1×1
Crystal: 60 atoms, lattice volume = 707.548 Å³
Fe (atom 36 and its equivalents): n₀ = 5.7270, χ₀ = -0.1873 eV⁻¹, χ = -0.1071 eV⁻¹, U = 3.994 eV
Fe (atom 37 and its equivalents): n₀ = 5.7464, χ₀ = -0.2141 eV⁻¹, χ = -0.1114 eV⁻¹, U = 4.302 eV
Fe (atom 38 and its equivalents): n₀ = 5.7315, χ₀ = -0.1732 eV⁻¹, χ = -0.1045 eV⁻¹, U = 3.794 eV
Fe (atom 39 and its equivalents): n₀ = 5.7301, χ₀ = -0.1737 eV⁻¹, χ = -0.1047 eV⁻¹, U = 3.793 eV
Fe (atom 40 and its equivalents): n₀ = 5.7300, χ₀ = -0.1798 eV⁻¹, χ = -0.1055 eV⁻¹, U = 3.918 eV
Fe (atom 41 and its equivalents): n₀ = 5.7281, χ₀ = -0.1840 eV⁻¹, χ = -0.1064 eV⁻¹, U = 3.965 eV
Fe (atom 42 and its equivalents): n₀ = 5.7378, χ₀ = -0.2007 eV⁻¹, χ = -0.1086 eV⁻¹, U = 4.222 eV
Fe (atom 43 and its equivalents): n₀ = 5.7288, χ₀ = -0.1812 eV⁻¹, χ = -0.1058 eV⁻¹, U = 3.933 eV
(the other sites' lines are left out, though they count in each element's mean)



Occupation-matrix control in r²SCAN+U, polymorph S7, Fe with 6 electrons: 9 of 9 starts converged (the shell has 5 high-spin fillings), and the lowest 9 are listed
start                         above lowest (eV an ion)  gap (eV)  moments (μB)
↑ z2 xz yz x2-y2 xy, ↓ z2     0.0000                    0.00      O |m| 0.26 to 0.31 Fe |m| 4.01 to 4.06
↑ z2 xz yz x2-y2 xy, ↓ x2-y2  0.0000                    0.00      O |m| 0.26 to 0.31 Fe |m| 4.01 to 4.06
↑ z2 xz yz x2-y2 xy, ↓ xz     0.8244                    0.00      O |m| 0.00 to 0.22 Fe |m| 2.97 to 4.04
↑ z2 xz yz x2-y2 xy, ↓ yz     0.9017                    0.00      O |m| 0.07 to 0.20 Fe |m| 2.97 to 3.19
↑ z2 xz yz x2-y2 xy, ↓ xy     0.9180                    0.00      O |m| 0.07 to 0.16 Fe |m| 2.98 to 3.16
↑ z2 xz xy, ↓ z2 xz xy        1.3286                    0.00      O |m| 0.07 to 0.14 Fe |m| 1.02 to 1.35
↑ z2 xz yz xy, ↓ yz xy        1.3354                    0.00      O |m| 0.07 to 0.14 Fe |m| 1.02 to 1.35
↑ z2 xz yz xy, ↓ xz xy        1.3390                    0.00      O |m| 0.07 to 0.14 Fe |m| 1.03 to 1.35
↑ xz yz xy, ↓ xz yz xy        1.3551                    0.00      O |m| 0.01 to 0.13 Fe |m| 1.02 to 1.36

Our DFT code, U-ramping in r²SCAN+U, polymorph S7 (some columns)
ramp step   1: up U = 0.0000 eV  F+E_penalty+E_count = -164925.01588587 eV  (n_scf = 59, accepted)
ramp step   2: up U = 0.2500 eV  F+E_penalty+E_count = -164923.92334294 eV  (n_scf = 33, accepted)
ramp step   3: up U = 0.5000 eV  F+E_penalty+E_count = -164922.84194492 eV  (n_scf = 35, accepted)
ramp step   4: up U = 1.0000 eV  F+E_penalty+E_count = -164920.71183994 eV  (n_scf = 36, accepted)
ramp step   5: up U = 1.5000 eV  F+E_penalty+E_count = -164918.62448163 eV  (n_scf = 24, accepted)
ramp step   6: up U = 2.2500 eV  F+E_penalty+E_count = -164915.57243430 eV  (n_scf = 27, accepted)
ramp step   7: up U = 3.0000 eV  F+E_penalty+E_count = -164912.61561146 eV  (n_scf = 28, accepted)
ramp step   8: up U = 3.7500 eV  F+E_penalty+E_count = -164909.75672444 eV  (n_scf = 24, accepted)
ramp step   9: up U = 4.3200 eV  F+E_penalty+E_count = -164907.64695148 eV  (n_scf = 18, accepted)

The routes to the ground state at that U, polymorph S7. Each is named for its start, which the run is free to leave. The fillings tried have the nominal charge's count of electrons, or one within an electron of it. Where none of them beat the state that the search began with, an element's lowest filling is that state's
route                          E (eV)         gap (eV)  moments (μB)
lowest of all                  -164907.64235  0.0       O |m| 0.26 to 0.31 Fe |m| 4.01 to 4.06
each element's lowest filling  -164907.64235  0.0       O |m| 0.26 to 0.31 Fe |m| 4.01 to 4.06
Our code's search              -164907.64234  0.0       O |m| 0.26 to 0.31 Fe |m| 4.01 to 4.06
U-ramping                      -164907.64234  0.0       O |m| 0.26 to 0.31 Fe |m| 4.01 to 4.06

The state that goes on, after relaxation of the cell and atoms in r²SCAN+U+D4, polymorph S7
state      atoms  volume (Å³ an atom)  space group  E (eV)         gap (eV)  moments (μB)
filling 1  60     12.004               Cm           -164912.67716  0.0       O |m| 0.26 to 0.30 Fe |m| 4.02 to 4.07

The primitive cell to which the supercells and wavevectors below refer, and its spins, polymorph S7
a =  -0.0002  -3.0132   0.0000  (Å; length 3.013)
b = -15.2789   1.5056   0.0575  (Å; length 15.353)
c =   1.9301   0.0003 -15.6516  (Å; length 15.770)
element  fractional position   moment (μB)
Fe       0.9173 0.8367 0.6228  +4.07
Fe       0.0971 0.1962 0.8885  +4.03
Fe       0.4217 0.8452 0.7903  +4.02
Fe       0.0935 0.1898 0.5517  +4.03
Fe       0.9238 0.8493 0.9570  +4.05
Fe       0.5948 0.1922 0.7186  +4.06
Fe       0.4200 0.8414 0.1207  +4.04
Fe       0.5926 0.1876 0.3861  +4.05
Fe       0.9174 0.8365 0.2862  +4.03
Fe       0.5978 0.1973 0.0553  +4.04
Fe       0.4163 0.8345 0.4529  +4.04
Fe       0.0956 0.1930 0.2216  +4.04

Collinear spin orders in r²SCAN+U, polymorph S7: the lowest 14 of 32, each against parallel spins in its own supercell (rows of the matrix on the primitive cell)
supercell    spins                     above parallel (meV a primitive cell)  gap (eV)
100/010/001  udududududud              9.771                                  0.00
100/010/001  ududddududud              32.858                                 0.00
100/010/001  ududddduuduu              33.892                                 0.00
100/010/001  uduudududdud              39.993                                 0.00
100/010/001  uuuududduuud              40.425                                 0.00
100/010/001  uuududdddudu              43.040                                 0.00
100/010/001  uduuuududddd              43.546                                 0.00
100/010/001  uuududdduuuu              45.717                                 0.00
100/010/001  ududddduduuu              47.610                                 0.00
100/010/001  uuuududdddud              48.838                                 0.00
100/010/001  uduuuddududu              53.958                                 0.00
100/010/001  udduuuduudud              92.849                                 0.00
100/020/001  ddudduuddudduuduuduuuuuu  100.737                                0.00
100/010/001  udduduuddduu              114.594                                0.00

The order that is called the lowest from here on, polymorph S7
uuuuuuuuuuuu in 100/010/001

Heisenberg fit, E = −Σ J s·s′ over pairs of unit spins within 10.5 Å, polymorph S7: 32 orders, rms energy 130.762 meV, rms miss of an order that is left out 6.145 meV
pair   distance (Å)  pairs a cell  J (meV)         error (meV)
Fe–Fe  3.00–3.07     36            5.334           0.102
Fe–Fe  5.21–5.31     36            -0.369          0.119
Fe–Fe  5.54–5.67     18            0.079           0.123
Fe–Fe  6.02–6.10     36            -0.865          0.081
Fe–Fe  6.28–6.48     18            0.024           0.099
Fe–Fe  6.97–7.14     36            0.026           0.063
Fe–Fe  7.97–8.12     74            not determined
Fe–Fe  8.18–8.35     32            not determined
Fe–Fe  8.39–8.39     2             not determined
Fe–Fe  8.71–8.88     18            not determined
Fe–Fe  9.04–9.24     40            not determined
Fe–Fe  9.24–9.41     32            not determined
Fe–Fe  9.87–10.02    14            not determined
Fe–Fe  10.07–10.27   24            not determined
Fe–Fe  10.27–10.47   28            not determined
Fe–Fe  10.48–10.48   8             not determined




Classical Monte Carlo on the fitted couplings, without anisotropy, polymorph S7. Those that aren't determined keep the damped fit's own values. The order parameter m is the root of the spins' share in their strongest wavevector, and the other columns are the largest cell's. χ is from the net moment's mean square with nothing subtracted, so in a cell with a net moment it grows with the cell
T (K)  m, 480 spins  m, 672 spins  m, 3840 spins  C (k_B a spin)  χ (μB/T a spin)  net moment / saturation  wavevector
6.36   0.797         0.895         0.752          1.07            1.25e+03         0.752                    0 0 0
8.44   0.800         0.856         0.624          0.94            647              0.623                    0 0 0
10.4   0.767         0.801         0.663          1.00            591              0.662                    0 0 0
13.8   0.676         0.735         0.572          0.92            173              0.409                    0 0.25 0
18.4   0.664         0.620         0.543          1.05            77.2             0.316                    0 0.25 0
22.7   0.634         0.605         0.465          0.98            50.5             0.283                    0 0.25 0
30.2   0.532         0.518         0.348          1.04            16.2             0.170                    0 0.25 0
40     0.390         0.357         0.193          1.04            4.27             0.103                    0 0.25 0.75
50     0.348         0.321         0.157          1.25            0.835            0.051                    0 0.25 0
65.7   0.326         0.287         0.136          0.96            0.314            0.035                    0 0 0.25
81.2   0.308         0.271         0.125          0.61            0.191            0.031                    0 0.25 0.5
